# A search for the first reaction for S1: LiGaPdI4

Its self-consistent runs, the preliminary ones and those for corrections included. Energies and band edges depend on the cutoff and k-points, and different programs and functionals share no zero
| Program | Functional | Cutoff (eV) | Cell | Å³/atom | k-points | Energy (eV) | Pressure (GPa) | Largest force (eV/Å) |
| --- | --- | --- | --- | --- | --- | --- | --- | --- |
| VASP | r2scan+rvv10 (spin) | 500 | Ga4Pd8 | 14.585 | 12 | −220.20502 |  | 0.1145 |
| VASP | r2scan+rvv10 | 600 | Ga4Pd8 | 14.441 | 16 | −220.30034 | 0.067 | 0.0079 |
| VASP | r2scan+rvv10 (spin) | 500 | Ga4Pd8 | 14.441 | 36 | −220.22073 |  | 0.0338 |
| VASP | r2scan+rvv10 | 500 | Ga4Pd8 | 14.441 | 36 | −220.22073 |  | 0.0338 |
| VASP | r2scan+rvv10 | 600 | Ga4Pd8 | 14.441 | 60 | −220.30290 | −0.013 | 0.0335 |
| VASP | r2scan+rvv10 (spin) | 500 | Li1I1 | 26.575 | 10 | −31.13830 |  | 0.0000 |
| VASP | r2scan+rvv10 | 600 | Li1I1 | 26.802 | 8 | −31.13117 | −0.007 | 0.0000 |
| VASP | r2scan+rvv10 | 600 | Li1I1 | 26.802 | 20 | −31.14551 | −0.154 | 0.0000 |
| VASP | r2scan+rvv10 (spin) | 500 | Li4Ga4I16 | 39.202 | 5 | −469.68054 |  | 0.0755 |
| VASP | r2scan+rvv10 | 600 | Li4Ga4I16 | 36.425 | 3 | −469.87655 | −0.031 | 0.0133 |
| VASP | r2scan+rvv10 | 600 | Li4Ga4I16 | 36.425 | 11 | −469.93204 | −0.075 | 0.0184 |
| VASP | r2scan+rvv10 | 600 | O1H2 | 650.000 | 1 | −15.06425 | −0.002 | 0.0013 |
| VASP | r2scan+rvv10 | 600 | O1H2 | 650.000 | 1 | −15.06426 | −0.002 | 0.0012 |
| VASP | r2scan+rvv10 (spin) | 500 | H24O12 | 7.553 | 6 | −189.25167 |  | 0.1471 |
| VASP | r2scan+rvv10 | 600 | H24O12 | 7.623 | 6 | −189.36414 | 0.038 | 0.0126 |
| VASP | r2scan+rvv10 | 600 | H24O12 | 7.623 | 16 | −189.36403 | −0.232 | 0.0126 |
| VASP | r2scan+rvv10 (spin) | 500 | H24O12 | 7.799 | 6 | −189.14530 |  | 0.1302 |
| VASP | r2scan+rvv10 | 600 | H24O12 | 7.701 | 6 | −189.29033 | 0.054 | 0.0072 |
| VASP | r2scan+rvv10 | 600 | H24O12 | 7.701 | 18 | −189.29000 | −0.189 | 0.0077 |
| VASP | r2scan+rvv10 (spin) | 500 | H8O4 | 6.227 | 12 | −63.04217 |  | 0.1829 |
| VASP | r2scan+rvv10 | 600 | H8O4 | 6.065 | 12 | −63.09342 | 0.128 | 0.0228 |
| VASP | r2scan+rvv10 | 600 | H8O4 | 6.065 | 40 | −63.09322 | −0.156 | 0.0229 |
| VASP | r2scan+rvv10 (spin) | 500 | Li2H8I2O4 | 13.041 | 19 | −126.16071 |  | 0.1780 |
| VASP | r2scan+rvv10 | 600 | Li2H8I2O4 | 12.702 | 10 | −126.24867 | −0.013 | 0.0173 |
| VASP | r2scan+rvv10 | 600 | Li2H8I2O4 | 12.702 | 61 | −126.24992 | −0.127 | 0.0177 |
| VASP | r2scan+rvv10 (spin) | 500 | Li2H4I2O2 | 15.446 | 12 | −94.25833 |  | 0.2429 |
| VASP | r2scan+rvv10 | 600 | Li2H4I2O2 | 15.244 | 10 | −94.31160 | −0.050 | 0.0055 |
| VASP | r2scan+rvv10 | 600 | Li2H4I2O2 | 15.244 | 36 | −94.31733 | −0.168 | 0.0068 |
